# Optical properties: Rb3Li2Tl2Ag2Sb9O27, polymorph S10

The nominal charges in Rb3Li2Tl2Ag2Sb9O27 are Rb +1, Li +1, Tl +1, Ag +1, Sb +5 and O -2.

Optical properties of Rb3Li2Tl2Ag2Sb9O27 in polymorph S10
Structure: S10 (P1), 45 atoms
Method: independent electrons in r²SCAN+rVV10, shifted by 0.77 eV to HSE06's gap
Left out: excitons, local fields (not in the ±; a field response has them), transitions that need a phonon, spin–orbit coupling in the spectrum, bands over 25 eV up
Not converged: absorption just above the edge, and so its onset and a film's efficiency


VASP, diagonal of the static dielectric tensor before the shift (principal values and birefringence use the whole tensor)
     E(ev)        X           Y           Z
    0.000000    3.797516    4.019597    3.847830

VASP, HSE06's levels at the band edges (eV)
 k-point     4 :       0.5000    0.5000    0.0000
  band No.  band energies     occupation
    198       2.1653      2.00000
    199       2.5654      2.00000
    200       5.9614      0.00000
    201       6.7300      0.00000
 k-point     1 :       0.0000    0.0000    0.0000
  band No.  band energies     occupation
    198       1.9717      2.00000
    199       2.4772      2.00000
    200       5.4454      0.00000
    201       6.6467      0.00000

Direct transitions in r²SCAN+rVV10, with oscillator strengths f along x, y, z
lowest: 2.180 eV at Γ, (O p 50%, Tl s 24% and Ag d 20%) → (O p 32%, Sb s 31%, O s 14% and Tl s 10%), f = 0.0052, 0.0002, 0.0331
lowest with f ≥ 0.05: 2.536 eV at Γ, (O p 61% and Ag d 29%) → (O p 32%, Sb s 31%, O s 14% and Tl s 10%), f = 0.0206, 0.0683, 0.0012

First and highest prominent peaks of the mean ε₂ below 13 eV
8.96 eV: 3.64, O p → O p 22% and O p → Sb p 12%
10.70 eV: 3.62, O p → O p 21% and O p → Sb p 14%

Colour of daylight after 10 µm (CIELAB)
after the shift: L* 100, a* -1, b* 2
with no shift: L* 69, a* 65, b* 118

Values (± is the change between k-meshes, and at least the last digit)
Gap in r²SCAN+rVV10 (eV): 2.10
Gap in HSE06 (eV): 2.88 ± 0.02
Least direct gap after the shift (eV): 2.95 ± 0.02
Gap in HSE06 with r²SCAN's spin–orbit change (eV): 2.86 ± 0.02
Mean electronic permittivity after the shift: 3.62 ± 0.01
Most that the missing bands could add to it, by the sum rule: 0.69
Mean permittivity with no shift: 3.89
Mean index at 589 nm: 1.968 ± 0.004
Birefringence at 589 nm without local fields: 0.102 ± 0.004
Abbe number: 16 ± 1
Energy at which absorption first reaches 1 per µm (eV): 3.01 ± 0.05
Absorption 0.5 eV above the least direct gap (1/µm): 7.0 ± 0.1
Exciton's radius in the hydrogen model (Å): 2.5 (under the model's least radius, 8; binding: no value)
Ideal solar efficiency of a 500 nm film (%): 4.3 ± 0.4
Solar limit of a perfect absorber with the same gap (%): 6.1 ± 0.2



Wall time and hardware
Rough PBE steps, only to start the orbitals (for the spectrum), in VASP at 600 eV, 45 atoms of S10 (P1), 8 k-points, 240 bands: 982 s on 16 CPU cores (AMD EPYC)
r²SCAN+rVV10, self-consistent (for the spectrum), in VASP at 600 eV, 45 atoms of S10 (P1), 8 k-points, 240 bands: 1109 s on 16 CPU cores (AMD EPYC)
r²SCAN+rVV10, dielectric function at the held density (for the spectrum), in VASP at 600 eV, 45 atoms of S10 (P1), 8 k-points, 400 bands: 1468 s on 16 CPU cores (AMD EPYC)
r²SCAN+rVV10, dielectric function at the held density (for the spectrum), in VASP at 600 eV, 45 atoms of S10 (P1), 19 k-points, 400 bands: 3386 s on 16 CPU cores (AMD EPYC)
r²SCAN+rVV10, dipoles at single k-points at the held density (for the spectrum), in VASP at 600 eV, 45 atoms of S10 (P1), 2 k-points, 256 bands: 584 s on 16 CPU cores (AMD EPYC)
Rough PBE steps, only to start the orbitals (for HSE06's gap), in VASP at 500 eV, 45 atoms of S10 (P1), 8 k-points, 240 bands: 631 s on 16 CPU cores (AMD EPYC)
r²SCAN, self-consistent (for HSE06's gap), in VASP at 500 eV, 45 atoms of S10 (P1), 8 k-points, 240 bands: 644 s on 16 CPU cores (AMD EPYC)
r²SCAN, continued with the band edges' points (for HSE06's gap), in VASP at 500 eV, 45 atoms of S10 (P1), 9 k-points, 240 bands: 836 s on 16 CPU cores (AMD EPYC)
HSE06, self-consistent from converged r²SCAN orbitals (for HSE06's gap), in VASP at 500 eV, 45 atoms of S10 (P1), 9 k-points, 216 bands: 9117 s on 16 CPU cores (AMD EPYC)
Rough PBE steps, only to start the orbitals (for the error bar of HSE06's gap; the 2 starts that it took to settle the electrons), in VASP at 500 eV, 45 atoms of S10 (P1), 2 k-points, 240 bands: 282 s on 16 CPU cores (AMD EPYC)
r²SCAN, self-consistent (for the error bar of HSE06's gap; the 2 passes that it took to settle the electrons), in VASP at 500 eV, 45 atoms of S10 (P1), 2 k-points, 240 bands: 687 s on 16 CPU cores (AMD EPYC)
r²SCAN, continued with the band edges' points (for the error bar of HSE06's gap), in VASP at 500 eV, 45 atoms of S10 (P1), 3 k-points, 240 bands: 178 s on 16 CPU cores (AMD EPYC)
HSE06, self-consistent from converged r²SCAN orbitals (for the error bar of HSE06's gap), in VASP at 500 eV, 45 atoms of S10 (P1), 3 k-points, 224 bands: 779 s on 16 CPU cores (AMD EPYC)
Rough PBE steps, only to start the orbitals (for the spin–orbit change), in VASP at 500 eV, 45 atoms of S10 (P1), 8 k-points, 240 bands: 331 s on 16 CPU cores (AMD EPYC)
r²SCAN, self-consistent (for the spin–orbit change), in VASP at 500 eV, 45 atoms of S10 (P1), 8 k-points, 240 bands: 322 s on 16 CPU cores (AMD EPYC)
r²SCAN, continued with the band edges' points (for the spin–orbit change), in VASP at 500 eV, 45 atoms of S10 (P1), 9 k-points, 240 bands: 281 s on 16 CPU cores (AMD EPYC)
Rough PBE steps, only to start the orbitals of spinors (for the spin–orbit change), in VASP at 500 eV, 45 atoms of S10 (P1), 8 k-points, 480 bands: 1737 s on 16 CPU cores (AMD EPYC)
r²SCAN with spin–orbit coupling, self-consistent (for the spin–orbit change), in VASP at 500 eV, 45 atoms of S10 (P1), 8 k-points, 480 bands: 2599 s on 16 CPU cores (AMD EPYC)
r²SCAN with spin–orbit coupling, continued with the band edges' points (for the spin–orbit change), in VASP at 500 eV, 45 atoms of S10 (P1), 9 k-points, 480 bands: 1372 s on 16 CPU cores (AMD EPYC)

Further known sources of error: the limited number of empty bands.
